# Vibrations at the zone centre, in DFT: In2Ni3Si3, polymorph S26

The nominal charges in In2Ni3Si3 are In +3, Ni +2 and Si -4.

Settings, polymorph S26 of In2Ni3Si3
Our DFT code, 500 eV, 0 K, no spin or spin–orbit coupling; structure and forces: r²SCAN+rVV10
occupations: Gaussian smearing of 0.1 eV; no gap in r²SCAN+rVV10 on the 9×8×1 k-mesh
error bars cover: k-mesh, cutoff, step and force noise; never the functional's error or temperature
not calculated: wave vectors other than Γ, anharmonicity
in the relaxation for these runs one In atom moved by 1.42 Å, the most of any, so the results are of a somewhat different structure from the one that they started from

Optical modes at Γ, polymorph S26 of In2Ni3Si3: P1, 64 atoms, 15.25 Å³/atom
modes: 189; imaginary: 0; noise floor of the force constants, for the lowest mode: 2 cm⁻¹
total energy at rest: -3833.8696 eV/atom, comparable only within one build of our DFT code
Raman active: 189A; infrared active: 189A; silent: none
mode  cm⁻¹         symmetry  kinetic energy; motion
1     8.1 ± 0.8    A         In 42%, Ni 40%, Si 19%
2     10.2         A         Ni 48%, In 29%, Si 23%
188   405.7        A         Si 70%, Ni 30%; stretches Ni–Si
189   415.1 ± 0.6  A         Si 72%, Ni 28%; stretches Ni–Si

Wall time and hardware
Our DFT code, r²SCAN+rVV10, a relaxation of the cell and the atoms: 64 atoms (P1 at rest), 9×8×1 k-points, 500 eV, 56 s on one NVIDIA H100 GPU
Our DFT code, r²SCAN+rVV10, the forces and stress at rest: 64 atoms (P1 at rest), 9×8×1 k-points, 500 eV, 10 s on one NVIDIA H100 GPU
Our DFT code, r²SCAN+rVV10, the forces of a displaced cell: 64 atoms (P1 at rest), 9×8×1 k-points, 500 eV, 10 s (median of 384 runs) on one NVIDIA H100 GPU
Our DFT code, r²SCAN+rVV10, the forces of a frozen mode: 64 atoms (P1 at rest), 9×8×1 k-points, 500 eV, 9 s (median of 4 runs) on one NVIDIA H100 GPU
Our DFT code, r²SCAN+rVV10, the forces of a frozen mode: 64 atoms (P1 at rest), 14×11×1 k-points, 500 eV, 17 s (median of 4 runs) on one NVIDIA H100 GPU
Our DFT code, r²SCAN+rVV10, the forces of a frozen mode: 64 atoms (P1 at rest), 9×8×1 k-points, 650 eV, 12 s (median of 4 runs) on one NVIDIA H100 GPU
